# Phonons of F1 in DFT: BaEuZnBr6

Calculated with VASP (r²SCAN+rVV10) and phonopy.

## The displacements

| Run | Atom | Displacement (Å) | Energy above the undisplaced cell (meV) | Restoring force over displacement (eV/Å²) | Electronic steps |
| --- | --- | --- | --- | --- | --- |
| 1 | Zn 1 | 0.0200 0.0000 −0.0000 | 1.05 | 5.199 | 38 |
| 2 | Zn 1 | 0.0000 0.0200 0.0000 | 1.62 | 7.741 | 38 |
| 3 | Zn 1 | 0.0087 0.0045 0.0175 | 1.49 | 6.733 | 38 |
| 4 | Zn 2 | 0.0200 0.0000 −0.0000 | 0.98 | 6.013 | 38 |
| 5 | Zn 2 | 0.0000 0.0200 0.0000 | 1.55 | 7.466 | 42 |
| 6 | Zn 2 | 0.0087 0.0045 0.0175 | 1.50 | 7.666 | 38 |
| 7 | Br 5 | 0.0200 0.0000 −0.0000 | 0.61 | 3.168 | 38 |
| 8 | Br 5 | 0.0000 0.0200 0.0000 | 0.42 | 2.567 | 38 |
| 9 | Br 5 | 0.0087 0.0045 0.0175 | 0.56 | 2.823 | 38 |
| 10 | Br 6 | 0.0200 0.0000 −0.0000 | 0.52 | 3.051 | 39 |
| 11 | Br 6 | 0.0000 0.0200 0.0000 | 0.49 | 2.771 | 38 |
| 12 | Br 6 | 0.0087 0.0045 0.0175 | 0.47 | 2.952 | 39 |
| 13 | Br 7 | 0.0200 0.0000 −0.0000 | 1.09 | 6.585 | 38 |
| 14 | Br 7 | 0.0000 0.0200 0.0000 | 0.49 | 2.585 | 38 |
| 15 | Br 7 | 0.0087 0.0045 0.0175 | 0.73 | 4.602 | 39 |
| 16 | Br 8 | 0.0200 0.0000 −0.0000 | 0.79 | 3.375 | 39 |
| 17 | Br 8 | 0.0000 0.0200 0.0000 | 1.22 | 5.505 | 38 |
| 18 | Br 8 | 0.0087 0.0045 0.0175 | 0.36 | 1.598 | 39 |
| 19 | Br 9 | 0.0200 0.0000 −0.0000 | 0.42 | 3.335 | 38 |
| 20 | Br 9 | 0.0000 0.0200 0.0000 | 1.17 | 5.480 | 39 |
| 21 | Br 9 | 0.0087 0.0045 0.0175 | 0.48 | 2.518 | 38 |
| 22 | Br 10 | 0.0200 0.0000 −0.0000 | 0.33 | 1.334 | 39 |
| 23 | Br 10 | 0.0000 0.0200 0.0000 | 0.63 | 3.312 | 39 |
| 24 | Br 10 | 0.0087 0.0045 0.0175 | 1.21 | 6.740 | 38 |
| 25 | Br 12 | 0.0200 0.0000 −0.0000 | 0.84 | 3.552 | 39 |
| 26 | Br 12 | 0.0000 0.0200 0.0000 | 0.98 | 5.537 | 39 |
| 27 | Br 12 | 0.0087 0.0045 0.0175 | 0.56 | 2.670 | 38 |
| 28 | Br 14 | 0.0200 0.0000 −0.0000 | 1.37 | 6.080 | 39 |
| 29 | Br 14 | 0.0000 0.0200 0.0000 | 0.55 | 2.820 | 38 |
| 30 | Br 14 | 0.0087 0.0045 0.0175 | 0.96 | 4.289 | 39 |
| 31 | Br 15 | 0.0200 0.0000 −0.0000 | 0.19 | 1.308 | 38 |
| 32 | Br 15 | 0.0000 0.0200 0.0000 | 0.65 | 3.425 | 38 |
| 33 | Br 15 | 0.0087 0.0045 0.0175 | 1.34 | 6.227 | 39 |
| 34 | Br 17 | 0.0200 0.0000 −0.0000 | 0.53 | 3.053 | 39 |
| 35 | Br 17 | 0.0000 0.0200 0.0000 | 0.60 | 2.746 | 39 |
| 36 | Br 17 | 0.0087 0.0045 0.0175 | 0.47 | 2.715 | 38 |
| 37 | Br 18 | 0.0200 0.0000 −0.0000 | 0.60 | 3.063 | 39 |
| 38 | Br 18 | 0.0000 0.0200 0.0000 | 0.54 | 2.612 | 38 |
| 39 | Br 18 | 0.0087 0.0045 0.0175 | 0.68 | 3.234 | 38 |
| 40 | Br 20 | 0.0200 0.0000 −0.0000 | 0.83 | 3.575 | 38 |
| 41 | Br 20 | 0.0000 0.0200 0.0000 | 1.11 | 5.210 | 39 |
| 42 | Br 20 | 0.0087 0.0045 0.0175 | 0.47 | 2.127 | 38 |
| 43 | Ba 29 | 0.0200 0.0000 −0.0000 | 0.72 | 3.744 | 38 |
| 44 | Ba 29 | 0.0000 0.0200 0.0000 | 0.78 | 4.043 | 42 |
| 45 | Ba 29 | 0.0087 0.0045 0.0175 | 0.78 | 3.786 | 40 |
| 46 | Ba 31 | 0.0200 0.0000 −0.0000 | 0.86 | 4.491 | 38 |
| 47 | Ba 31 | 0.0000 0.0200 0.0000 | 0.70 | 3.347 | 38 |
| 48 | Ba 31 | 0.0087 0.0045 0.0175 | 0.79 | 3.862 | 38 |
| 49 | Eu 33 | 0.0200 0.0000 −0.0000 | 0.45 | 2.389 | 38 |
| 50 | Eu 33 | 0.0000 0.0200 0.0000 | 0.82 | 3.900 | 39 |
| 51 | Eu 33 | 0.0087 0.0045 0.0175 | 0.60 | 2.813 | 38 |
| 52 | Eu 34 | 0.0200 0.0000 −0.0000 | 0.69 | 3.339 | 38 |
| 53 | Eu 34 | 0.0000 0.0200 0.0000 | 0.62 | 3.113 | 39 |
| 54 | Eu 34 | 0.0087 0.0045 0.0175 | 0.58 | 2.905 | 38 |
| 55 | Zn 1 | −0.0200 −0.0000 0.0000 | 0.98 | 5.641 | 38 |
| 56 | Zn 1 | −0.0000 −0.0200 −0.0000 | 1.57 | 7.988 | 38 |
| 57 | Zn 1 | −0.0087 −0.0045 −0.0175 | 1.28 | 7.373 | 38 |
| 58 | Zn 2 | −0.0200 −0.0000 0.0000 | 1.20 | 5.256 | 39 |
| 59 | Zn 2 | −0.0000 −0.0200 −0.0000 | 1.56 | 8.064 | 38 |
| 60 | Zn 2 | −0.0087 −0.0045 −0.0175 | 1.38 | 6.958 | 38 |
| 61 | Br 5 | −0.0200 −0.0000 0.0000 | 0.61 | 3.157 | 38 |
| 62 | Br 5 | −0.0000 −0.0200 −0.0000 | 0.56 | 2.566 | 39 |
| 63 | Br 5 | −0.0087 −0.0045 −0.0175 | 0.51 | 2.760 | 38 |
| 64 | Br 6 | −0.0200 −0.0000 0.0000 | 0.66 | 3.045 | 38 |
| 65 | Br 6 | −0.0000 −0.0200 −0.0000 | 0.58 | 2.815 | 38 |
| 66 | Br 6 | −0.0087 −0.0045 −0.0175 | 0.68 | 2.989 | 39 |
| 67 | Br 7 | −0.0200 −0.0000 0.0000 | 1.41 | 6.182 | 39 |
| 68 | Br 7 | −0.0000 −0.0200 −0.0000 | 0.51 | 2.588 | 40 |
| 69 | Br 7 | −0.0087 −0.0045 −0.0175 | 1.04 | 4.443 | 38 |
| 70 | Br 8 | −0.0200 −0.0000 0.0000 | 0.52 | 3.389 | 39 |
| 71 | Br 8 | −0.0000 −0.0200 −0.0000 | 0.99 | 5.775 | 38 |
| 72 | Br 8 | −0.0087 −0.0045 −0.0175 | 0.24 | 1.616 | 38 |
| 73 | Br 9 | −0.0200 −0.0000 0.0000 | 0.87 | 3.301 | 38 |
| 74 | Br 9 | −0.0000 −0.0200 −0.0000 | 1.04 | 5.712 | 38 |
| 75 | Br 9 | −0.0087 −0.0045 −0.0175 | 0.45 | 2.426 | 38 |
| 76 | Br 10 | −0.0200 −0.0000 0.0000 | 0.16 | 1.300 | 39 |
| 77 | Br 10 | −0.0000 −0.0200 −0.0000 | 0.64 | 3.317 | 38 |
| 78 | Br 10 | −0.0087 −0.0045 −0.0175 | 1.39 | 6.456 | 38 |
| 79 | Br 12 | −0.0200 −0.0000 0.0000 | 0.53 | 3.543 | 38 |
| 80 | Br 12 | −0.0000 −0.0200 −0.0000 | 1.13 | 5.192 | 39 |
| 81 | Br 12 | −0.0087 −0.0045 −0.0175 | 0.48 | 2.754 | 38 |
| 82 | Br 14 | −0.0200 −0.0000 0.0000 | 1.10 | 6.476 | 39 |
| 83 | Br 14 | −0.0000 −0.0200 −0.0000 | 0.54 | 2.814 | 39 |
| 84 | Br 14 | −0.0087 −0.0045 −0.0175 | 0.75 | 4.428 | 39 |
| 85 | Br 15 | −0.0200 −0.0000 0.0000 | 0.30 | 1.318 | 38 |
| 86 | Br 15 | −0.0000 −0.0200 −0.0000 | 0.67 | 3.426 | 38 |
| 87 | Br 15 | −0.0087 −0.0045 −0.0175 | 1.16 | 6.489 | 39 |
| 88 | Br 17 | −0.0200 −0.0000 0.0000 | 0.65 | 3.081 | 40 |
| 89 | Br 17 | −0.0000 −0.0200 −0.0000 | 0.46 | 2.749 | 39 |
| 90 | Br 17 | −0.0087 −0.0045 −0.0175 | 0.58 | 2.717 | 38 |
| 91 | Br 18 | −0.0200 −0.0000 0.0000 | 0.60 | 3.082 | 38 |
| 92 | Br 18 | −0.0000 −0.0200 −0.0000 | 0.47 | 2.613 | 38 |
| 93 | Br 18 | −0.0087 −0.0045 −0.0175 | 0.58 | 3.266 | 38 |
| 94 | Br 20 | −0.0200 −0.0000 0.0000 | 0.56 | 3.571 | 38 |
| 95 | Br 20 | −0.0000 −0.0200 −0.0000 | 1.00 | 5.521 | 38 |
| 96 | Br 20 | −0.0087 −0.0045 −0.0175 | 0.35 | 2.140 | 39 |
| 97 | Ba 29 | −0.0200 −0.0000 0.0000 | 0.74 | 3.738 | 38 |
| 98 | Ba 29 | −0.0000 −0.0200 −0.0000 | 0.78 | 4.023 | 38 |
| 99 | Ba 29 | −0.0087 −0.0045 −0.0175 | 0.71 | 3.809 | 38 |
| 100 | Ba 31 | −0.0200 −0.0000 0.0000 | 0.90 | 4.470 | 38 |
| 101 | Ba 31 | −0.0000 −0.0200 −0.0000 | 0.60 | 3.339 | 38 |
| 102 | Ba 31 | −0.0087 −0.0045 −0.0175 | 0.73 | 3.917 | 39 |
| 103 | Eu 33 | −0.0200 −0.0000 0.0000 | 0.47 | 2.353 | 38 |
| 104 | Eu 33 | −0.0000 −0.0200 −0.0000 | 0.71 | 3.951 | 39 |
| 105 | Eu 33 | −0.0087 −0.0045 −0.0175 | 0.49 | 2.857 | 38 |
| 106 | Eu 34 | −0.0200 −0.0000 0.0000 | 0.60 | 3.323 | 39 |
| 107 | Eu 34 | −0.0000 −0.0200 −0.0000 | 0.58 | 3.166 | 39 |
| 108 | Eu 34 | −0.0087 −0.0045 −0.0175 | 0.53 | 2.867 | 39 |

## The run that the report quotes

```
DAV:  32    -0.682679090339E+03   -0.95573E-05   -0.11329E-04  5600   0.126E-02    0.300E-02
DAV:  33    -0.682679097233E+03   -0.68939E-05   -0.72875E-05  5376   0.105E-02    0.332E-02
DAV:  34    -0.682679101617E+03   -0.43839E-05   -0.47791E-05  5260   0.913E-03    0.362E-02
DAV:  35    -0.682679104061E+03   -0.24434E-05   -0.30459E-05  5248   0.857E-03    0.476E-02
DAV:  36    -0.682679102007E+03    0.20541E-05   -0.20745E-05  6000   0.948E-03    0.497E-02
DAV:  37    -0.682679101847E+03    0.16006E-06   -0.12758E-05  5248   0.765E-03    0.383E-02
DAV:  38    -0.682679102043E+03   -0.19617E-06   -0.86552E-06  5208   0.746E-03
   1 F= -.68267910E+03 E0= -.68267910E+03  d E =-.381952E-24  mag=    28.0000
```

```
  FREE ENERGIE OF THE ION-ELECTRON SYSTEM (eV)
  ---------------------------------------------------
  free  energy   TOTEN  =      -682.67910204 eV

  energy  without entropy=     -682.67910204  energy(sigma->0) =     -682.67910204
 POSITION                                       TOTAL-FORCE (eV/Angst)
 -----------------------------------------------------------------------------------
      7.44438      9.25338      5.85409        -0.004467      0.000600     -0.007027
      2.99813      9.20838      4.53914         0.003365      0.159265      0.007683
     12.70281      4.07653      5.85155        -0.009081     -0.002568      0.003984
      8.25658      4.05153      4.53661         0.004079      0.000647      0.007778
      9.13278      1.33831     -0.00973         0.000195      0.003284     -0.003878
      6.37467      6.63887     10.35239         0.003334      0.003421      0.003296
     11.29686      9.14448      3.58959         0.000503     -0.006206      0.001596
      9.27544      6.00004      3.60090        -0.004330     -0.000966     -0.001537
     11.66440      6.00971      6.79451         0.008334      0.001796     -0.003526
      7.44813      9.19395      3.45369        -0.004486     -0.002999      0.001796
      6.42552      7.30487      6.78980         0.003215      0.000201      0.000690
      9.19388      1.93506      3.85151        -0.004880     -0.000471     -0.001498
      9.32629      6.66604      0.03830        -0.003634     -0.002665     -0.002630
      9.68061      9.17780      6.80199        -0.002275     -0.001066      0.000163
     13.53887      9.19719      6.93169         0.002720     -0.004917     -0.001407
      6.56818     11.96660     10.40043        -0.000138     -0.005258      0.003129
      3.90109      6.48791      0.07142         0.003714     -0.002854      0.005840
      6.54973      9.16906      0.00899        -0.000376     -0.003764     -0.001814
      6.02035      4.12711      3.58870         0.002072      0.003516      0.000023
      3.91434     11.34795      3.82943        -0.031170     -0.065809      0.014467
      6.50707     11.36985      6.53918         0.006014     -0.000492      0.002980
      2.16209      4.10772      3.45900        -0.002901      0.003718      0.001347
     11.78661      1.95696      6.56127         0.003399     -0.000851      0.002155
      4.03655      7.29520      3.59618         0.029288     -0.074366     -0.026589
      9.15122      4.13585     10.38170         0.000266      0.002507     -0.000529
      4.40410      4.16043      6.80110        -0.003595      0.000624     -0.002467
      8.25283      4.11096      6.93700         0.004252      0.000539     -0.002187
     11.79986      6.81700     10.31928        -0.003487      0.004364     -0.002218
      1.28363      1.33614      1.91170         0.009631     -0.001902      0.003962
     14.41732     11.96877      8.47899        -0.000935      0.000364     -0.000496
      6.55958      1.34707      1.92503        -0.008396     -0.003574      0.003454
      9.14138     11.95783      8.46567        -0.000325      0.003709      0.000786
      9.03990      6.68486      8.59370         0.000546     -0.005022     -0.000887
      1.37235      6.63604      1.81338        -0.010249     -0.003452     -0.006077
     14.32860      6.66887      8.57732         0.001976      0.000102      0.002691
      6.66105      6.62005      1.79699         0.007824      0.000546     -0.003052
 -----------------------------------------------------------------------------------
    total drift:                                0.002695      0.009492     -0.003103
```

## Frequencies at the wave vectors that the supercell holds, in THz
